# Thermal expansion and heat capacity: SrMnAg2I8, polymorph F1

The nominal charges in SrMnAg2I8 are Sr +2, Mn +4, Ag +1 and I -1.

Thermal expansion and heat capacity of polymorph F1, from harmonic phonons in the learned potential
Polymorph F1's values are those of ordering F1-1 (P2_1, 24 atoms) alone. It stands for 100% of the weight at 300 K, which is its own and that of any other orderings that weren't calculated and are assigned to it. It is periodic, so disorder among the sites isn't included.
| At 300 K | Value | Error bar | The bar covers |
| --- | --- | --- | --- |
| Volume expansion, first order (10⁻⁶/K) | 86.9 | ±16.8 | supercell, mesh and strain; the two theories |
| Volume expansion, quasi-harmonic over volume (10⁻⁶/K) | 103.6 | ±20.0 | the two theories; the fit's range |
| Grüneisen parameter, αBV/Cv | 1.30 | ±0.25 | supercell, mesh and strain; the two theories |
| Cp (J/(K mol of atoms)) | 25.43 | ±0.35 | supercell, mesh and strain; the expansion's bar |
| Vibrational entropy (J/(K mol of atoms)) | 52.42 | ±0.07 | supercell, mesh and strain |
| Static bulk modulus (GPa) | 17.2 | ±0.1 | supercell, mesh and strain |
| Bulk modulus, quasi-harmonic over volume (GPa) | 13.3 | ±0.5 | the fit's range |
| Cp (J/(g K)) | 0.222 | ±0.003 | supercell, mesh and strain; the expansion's bar |
| Debye temperature of the hot limit, from the mean square frequency (K) | 171 | not calculated | nothing |

Linear expansion of F1 at 300 K, to first order (10⁻⁶/K)
| Run | Along a | Along b | Along c | Least principal value | Middle | Greatest |
| --- | --- | --- | --- | --- | --- | --- |
| Main | 53.0 | 31.3 | 3.8 | 2.6 | 31.3 | 53.0 |
| Repeated with other settings | 57.4 | 31.6 | 2.1 | −0.3 | 31.6 | 57.5 |

Against temperature
| T (K) | Volume expansion, first order (10⁻⁶/K) | Volume expansion, quasi-harmonic over volume (10⁻⁶/K) | Cp, first order (J/(g K)) | Bulk modulus, quasi-harmonic over volume (GPa) |
| --- | --- | --- | --- | --- |
| 100 | 79.2 | 84.7 | 0.193 | 15.7 |
| 200 | 85.6 | 96.3 | 0.215 | 14.5 |
| 300 | 86.9 | 103.6 | 0.222 | 13.3 |
| 400 | 87.4 | 111.0 | 0.226 | 12.2 |

Sources of the error bar on the first-order volume expansion of F1, added in quadrature
| Source | Arithmetic | Change (10⁻⁶/K) |
| --- | --- | --- |
| supercell, mesh and strain | 88.86 − 86.93 | 1.93 |
| the two theories | 103.63 − 86.93 | 16.70 |

Limits and warnings
No bar covers anharmonicity beyond the quasi-harmonic level or the functional's error.
The potential has no spins, so magnetic order, its heat capacity and its coupling to the lattice are left out.
In F1 40% of the rms force at 300 K isn't harmonic, so its values at that temperature and above are rough.
No separate long-range electric term is added to the phonons, so the splitting of longitudinal from transverse optical modes is missing at Γ and rough near it.
Values above room temperature assume that the phase survives.

Wall time and hardware
The relaxation and the phonons at rest, under strain and at each volume, with their tests, in the learned potential, for F1 (24 atoms in the cell): 11 s on one H100 and 20 CPU cores, both shared with up to five other calculations.


The route over volume fits a parabola to the phonons' free energy and entropy. On the same volumes, other polynomials give:
| T (K) | Fit | Volume expansion (10⁻⁶/K) | Bulk modulus (GPa) |
| --- | --- | --- | --- |
| 300 | Parabola, as above | 103.6 | 13.3 |
| 300 | Cubic | 91.7 | 15.0 |
| 300 | Quartic | 88.3 | 16.1 |
| 400 | Parabola, as above | 111.0 | 12.2 |
| 400 | Cubic | 82.8 | 15.6 |
| 400 | Quartic | 64.8 | 19.9 |
So these quasi-harmonic values hang on the fit's order, which no bar covers. The higher orders also follow the noise more, so they
  don't replace the parabola's.